# Phonons of S3 in DFT: TlPd2Cl5

Calculated with VASP (r²SCAN+rVV10) and phonopy.

## The displacements

| Run | Atom | Displacement (Å) | Energy above the undisplaced cell (meV) | Restoring force over displacement (eV/Å²) | Electronic steps |
| --- | --- | --- | --- | --- | --- |
| 1 | Cl 1 | 0.0130 0.0049 0.0144 | 0.93 | 4.678 | 10 |
| 2 | Cl 1 | 0.0001 −0.0158 0.0122 | 0.74 | 2.354 | 8 |
| 3 | Cl 1 | 0.0173 −0.0099 −0.0007 | 1.26 | 5.824 | 9 |
| 4 | Cl 6 | 0.0130 0.0049 0.0144 | 2.07 | 9.094 | 10 |
| 5 | Cl 6 | 0.0001 −0.0158 0.0122 | 0.83 | 3.535 | 10 |
| 6 | Cl 6 | 0.0173 −0.0099 −0.0007 | 2.14 | 10.534 | 9 |
| 7 | Cl 11 | 0.0130 0.0049 0.0144 | 1.38 | 7.225 | 10 |
| 8 | Cl 11 | 0.0001 −0.0158 0.0122 | 1.81 | 8.403 | 10 |
| 9 | Cl 11 | 0.0173 −0.0099 −0.0007 | 1.30 | 6.950 | 40 |
| 10 | Cl 16 | 0.0130 0.0049 0.0144 | 1.12 | 3.825 | 10 |
| 11 | Cl 16 | 0.0001 −0.0158 0.0122 | 1.99 | 8.365 | 10 |
| 12 | Cl 16 | 0.0173 −0.0099 −0.0007 | 1.38 | 5.497 | 8 |
| 13 | Cl 31 | 0.0130 0.0049 0.0144 | 0.58 | 1.798 | 10 |
| 14 | Cl 31 | 0.0001 −0.0158 0.0122 | 0.79 | 2.653 | 10 |
| 15 | Cl 31 | 0.0173 −0.0099 −0.0007 | 1.33 | 6.627 | 10 |
| 16 | Pd 51 | 0.0130 0.0049 0.0144 | 1.43 | 5.468 | 10 |
| 17 | Pd 51 | 0.0001 −0.0158 0.0122 | 3.29 | 15.184 | 9 |
| 18 | Pd 51 | 0.0173 −0.0099 −0.0007 | 2.91 | 13.538 | 10 |
| 19 | Pd 61 | 0.0130 0.0049 0.0144 | 3.69 | 17.120 | 10 |
| 20 | Pd 61 | 0.0001 −0.0158 0.0122 | 1.34 | 6.504 | 10 |
| 21 | Pd 61 | 0.0173 −0.0099 −0.0007 | 3.51 | 16.857 | 40 |
| 22 | Tl 71 | 0.0130 0.0049 0.0144 | 0.23 | 1.500 | 10 |
| 23 | Tl 71 | 0.0001 −0.0158 0.0122 | −0.10 | 1.254 | 10 |
| 24 | Tl 71 | 0.0173 −0.0099 −0.0007 | 0.15 | 0.955 | 10 |
| 25 | Cl 1 | −0.0130 −0.0049 −0.0144 | 0.96 | 4.691 | 10 |
| 26 | Cl 1 | −0.0001 0.0158 −0.0122 | 0.20 | 2.319 | 10 |
| 27 | Cl 1 | −0.0173 0.0099 0.0007 | 1.04 | 5.596 | 10 |
| 28 | Cl 6 | −0.0130 −0.0049 −0.0144 | 1.47 | 8.524 | 10 |
| 29 | Cl 6 | −0.0001 0.0158 −0.0122 | 0.61 | 3.584 | 8 |
| 30 | Cl 6 | −0.0173 0.0099 0.0007 | 2.11 | 10.610 | 10 |
| 31 | Cl 11 | −0.0130 −0.0049 −0.0144 | 1.64 | 7.829 | 10 |
| 32 | Cl 11 | −0.0001 0.0158 −0.0122 | 1.68 | 8.969 | 10 |
| 33 | Cl 11 | −0.0173 0.0099 0.0007 | 1.54 | 7.207 | 40 |
| 34 | Cl 16 | −0.0130 −0.0049 −0.0144 | 0.43 | 3.813 | 8 |
| 35 | Cl 16 | −0.0001 0.0158 −0.0122 | 1.25 | 7.722 | 10 |
| 36 | Cl 16 | −0.0173 0.0099 0.0007 | 0.84 | 5.478 | 10 |
| 37 | Cl 31 | −0.0130 −0.0049 −0.0144 | 0.14 | 1.771 | 10 |
| 38 | Cl 31 | −0.0001 0.0158 −0.0122 | 0.28 | 2.620 | 10 |
| 39 | Cl 31 | −0.0173 0.0099 0.0007 | 1.26 | 6.248 | 10 |
| 40 | Pd 51 | −0.0130 −0.0049 −0.0144 | 0.75 | 5.348 | 10 |
| 41 | Pd 51 | −0.0001 0.0158 −0.0122 | 2.80 | 15.252 | 8 |
| 42 | Pd 51 | −0.0173 0.0099 0.0007 | 2.56 | 13.757 | 10 |
| 43 | Pd 61 | −0.0130 −0.0049 −0.0144 | 3.16 | 17.037 | 10 |
| 44 | Pd 61 | −0.0001 0.0158 −0.0122 | 1.28 | 6.524 | 10 |
| 45 | Pd 61 | −0.0173 0.0099 0.0007 | 3.26 | 16.881 | 40 |
| 46 | Tl 71 | −0.0130 −0.0049 −0.0144 | 0.38 | 1.465 | 10 |
| 47 | Tl 71 | −0.0001 0.0158 −0.0122 | 0.62 | 1.231 | 10 |
| 48 | Tl 71 | −0.0173 0.0099 0.0007 | 0.24 | 0.926 | 10 |

## The run that the report quotes

```
DAV:  34    -0.130104527793E+04   -0.15716E-08   -0.42737E-09   552   0.308E-04    0.248E-04
DAV:  35    -0.130104527794E+04   -0.31432E-08   -0.36861E-09   552   0.300E-04    0.280E-04
DAV:  36    -0.130104527794E+04   -0.17462E-08   -0.29348E-09   552   0.252E-04    0.287E-04
DAV:  37    -0.130104527794E+04    0.28667E-08   -0.24088E-09   536   0.233E-04    0.292E-04
DAV:  38    -0.130104527794E+04   -0.75670E-09   -0.19641E-09   528   0.224E-04    0.316E-04
DAV:  39    -0.130104527794E+04    0.71304E-09   -0.16049E-09   528   0.207E-04    0.309E-04
DAV:  40    -0.130104527794E+04   -0.12224E-08   -0.10977E-09   528   0.227E-04
   1 F= -.13010453E+04 E0= -.13010453E+04  d E =-.655595E-57
```

```
  FREE ENERGIE OF THE ION-ELECTRON SYSTEM (eV)
  ---------------------------------------------------
  free  energy   TOTEN  =     -1301.04527794 eV

  energy  without entropy=    -1301.04527794  energy(sigma->0) =    -1301.04527794
 POSITION                                       TOTAL-FORCE (eV/Angst)
 -----------------------------------------------------------------------------------
     11.87236    -12.46904      6.95139         0.002257      0.012799     -0.005239
      6.20983     -5.62900      7.45587         0.001391      0.013159     -0.004818
     12.65387     -5.73339      7.44718         0.001210      0.012692     -0.004574
      6.99133      1.10665      7.95166         0.002121      0.012903     -0.005466
      5.42832    -12.36465      6.96008        -0.066844      0.057799      0.067502
     18.87091    -10.30443     12.92286        -0.004133     -0.003331     -0.013204
      5.15058     -6.48694      4.44593        -0.003247     -0.003801     -0.014457
     11.59461     -6.59133      4.43723        -0.003935     -0.003932     -0.013809
      5.93208      0.24871      4.94171        -0.002974     -0.003899     -0.014173
     12.42687    -10.20004     12.93155        -0.102570      0.014925     -0.045233
     16.49112    -10.34912     15.14780        -0.082673      0.022407     -0.033014
      2.77079     -6.53162      6.67087         0.008449      0.003808     -0.002334
      9.21483     -6.63601      6.66218         0.008026      0.003892     -0.002064
     15.65887     -6.74041      6.65348         0.008047      0.004312     -0.002223
      9.99633      0.09964      7.15796         0.008825      0.003351     -0.001313
      5.67153     -6.72994     12.82572        -0.011664      0.008744     -0.016622
     12.11557     -6.83434     12.81703        -0.011021      0.008704     -0.016848
     10.50181     -9.96128      3.82692        -0.010788      0.008628     -0.016266
      4.83928     -3.12123      4.33140        -0.011336      0.008515     -0.016596
     11.28332     -3.22563      4.32271        -0.011321      0.008769     -0.016322
     13.22380    -15.37291      8.51512        -0.001821     -0.013423      0.005381
      7.56126     -8.53286      9.01959        -0.001329     -0.012253      0.004549
     14.00530     -8.63725      9.01090        -0.001861     -0.012949      0.005329
      8.34276     -1.79721      9.51538        -0.001396     -0.013120      0.004429
     14.78680     -1.90160      9.50669        -0.001838     -0.012374      0.004225
     15.37585    -11.14502     12.13537        -0.038254      0.030685      0.066212
      9.71331     -4.30497     12.63985         0.011494     -0.008712      0.016171
      8.09955     -7.43192      3.64975         0.011438     -0.008388      0.016585
     14.54359     -7.53631      3.64105         0.011369     -0.008391      0.016433
      8.93181    -11.04063     12.14406         0.011783     -0.008538      0.016427
     15.65668     -3.48369      6.77333        -0.000151      0.003013     -0.016081
     10.04490     -6.98800     15.27634         0.000637      0.003535     -0.014706
      8.43114    -10.11495      6.28624        -0.000485      0.002452     -0.016471
     14.87518    -10.21934      6.27755         0.000164      0.003907     -0.016717
      9.21264     -3.37929      6.78202        -0.000250      0.002176     -0.015901
      5.33995     -4.04691     10.18923        -0.000006     -0.002892      0.016470
     11.78399     -4.15131     10.18054         0.000076     -0.002878      0.015928
     10.17023     -7.27825      1.19043         0.000136     -0.002657      0.016001
      4.55845    -10.78257      9.69344         0.001248     -0.004919      0.015511
     11.00248    -10.88696      9.68475         0.000366     -0.001991      0.017069
     14.28305    -14.51497     11.52506         0.003797      0.003089      0.014072
      8.62051     -7.67492     12.02954         0.003694      0.004239      0.014010
     15.06455     -7.77932     12.02085         0.004821      0.002739      0.014288
      1.34422     -3.96182      3.54391         0.003961      0.003937      0.014099
      7.78826     -4.06621      3.53522         0.003569      0.003867      0.014297
      4.55626     -7.52585      9.81329        -0.007918     -0.004373      0.002428
     11.00030     -7.63024      9.80460        -0.008197     -0.003798      0.001940
     17.44434     -7.73463      9.79590        -0.007813     -0.004529      0.002841
      3.72400     -3.91714      1.31897        -0.008043     -0.003764      0.001854
     10.21880    -14.36589      9.30881        -0.007566     -0.003656      0.002048
      3.46866     -9.19995     10.96984        -0.010309      0.004695     -0.015028
      9.91270     -9.30435     10.96115        -0.010358      0.003514     -0.017239
     16.35674     -9.40874     10.95246        -0.010744      0.000696     -0.016318
     10.69421     -2.56869     11.45694        -0.009869      0.003842     -0.015709
      9.08045     -5.69564      2.46683        -0.010055      0.003493     -0.015348
      9.52092    -11.69756      5.00984         0.006001     -0.006488      0.016981
      3.85838     -4.85751      5.51432         0.009697     -0.002783      0.015184
     10.30242     -4.96191      5.50562         0.009786     -0.004367      0.016532
     16.74646     -5.06630      5.49693         0.008719     -0.002896      0.015592
     11.13468     -8.57062     13.99994        -0.000459     -0.002480      0.011207
     14.42566    -10.23045     14.06124         0.308110     -0.124413     -0.064144
      0.72267     -6.42290      5.58357        -0.010383     -0.001592     -0.007918
      7.16671     -6.52729      5.57488        -0.010562     -0.003744     -0.007430
     13.61074     -6.63168      5.56619        -0.009744     -0.003272     -0.007333
      7.94821      0.20836      6.07067        -0.011066     -0.002049     -0.008149
      6.60438     -7.63457     10.90059         0.009176      0.003413      0.007467
     13.04842     -7.73896     10.89189         0.010858      0.005028      0.005573
     19.49246     -7.84336     10.88320         0.008897      0.002403      0.008282
      5.77213     -4.02586      2.40627         0.010358      0.004234      0.006725
     12.26692    -14.47462     10.39611         0.010113      0.002156      0.007524
     18.91857    -12.93746     15.42807        -0.005581     -0.010906      0.013018
      5.19824     -9.11996      6.95113        -0.004617     -0.010452      0.013800
     11.64227     -9.22435      6.94244        -0.004213     -0.012986      0.012311
      5.97974     -2.38431      7.44692        -0.004529     -0.013002      0.013888
     12.42378     -2.48870      7.43823        -0.003900     -0.015304      0.014307
     14.23539    -11.88195      9.01985         0.005446      0.012716     -0.011775
      8.57285     -5.04190      9.52433         0.003882      0.012795     -0.012984
     15.01689     -5.14629      9.51564         0.004732      0.013107     -0.013734
      1.29656     -1.32880      1.03871         0.003640      0.012625     -0.012830
      7.79135    -11.77755      9.02855         0.007535      0.011541     -0.014095
 -----------------------------------------------------------------------------------
    total drift:                                0.001101      0.000067     -0.000646
```

## Frequencies at the wave vectors that the supercell holds, in THz

(−0.200, −0.400, 0.200): 0.73 0.77 0.83 0.93 1.08 1.24 1.29 1.44 1.79 1.80 1.88 2.31 2.36 2.46 2.58 2.71 2.97 3.26 3.39 3.51 3.66 3.78 4.03 4.14 4.32 4.46 4.90 5.10 5.17 5.40 5.83 5.90 7.77 7.95 8.02 8.19 8.41 8.58 9.03 9.14 9.22 9.39 9.60 9.63 9.81 9.92 10.15 10.24

(0.400, −0.200, −0.400): 0.77 0.83 0.98 0.99 1.16 1.29 1.39 1.52 1.65 1.74 1.82 2.12 2.21 2.44 2.48 2.72 2.83 3.10 3.41 3.52 3.61 3.76 3.89 4.02 4.35 4.44 5.03 5.17 5.29 5.32 5.90 5.98 7.70 7.93 8.01 8.31 8.48 8.56 8.93 9.09 9.39 9.42 9.57 9.62 9.81 9.89 10.20 10.23

Further known sources of error: the electrons' incomplete convergence; the phonons' missing dipole–dipole term.
